# Charges and bonding: LiScAlPbBr9, polymorph F3

Calculated with VASP (r²SCAN+rVV10, r²SCAN and HSE06).

The nominal charges in LiScAlPbBr9 are Li +1, Sc +3, Al +3, Pb +2 and Br -1.

Charges and bonding of LiScAlPbBr9 in polymorph F3
Structure: F3-1 (P-1), 26 atoms, standing for 100% of the weight at 300 K
That share includes any other orderings that were assigned to it
Method: Bader basins of the density in r²SCAN with rVV10, by critic2

Bader charges (e) and basin volumes (Å³), as each element's mean (± is the change with lighter settings and to HSE06, and at least 0.01)
Li: +0.91 ± 0.01, nominal charge +1, volume 4.1
Sc: +1.90 ± 0.05, nominal charge +3, volume 10.5
Al: +2.30 ± 0.02, nominal charge +3, volume 5.5
Pb: +1.21 ± 0.03, nominal charge +2, volume 26.0
Br: -0.70 ± 0.01, nominal charge -1, volume 39.4, sites from -0.80 to -0.61
Nominal charges are assumed with the formula, for every polymorph alike, and need not be this structure's oxidation states

Hirshfeld charges (e), as each element's mean
Li +0.11, Sc +0.33, Al +0.27, Pb +0.44, Br -0.13

Least density on the line between neighbours (e/Å³), as a mean, with their mean distance and the ELF there
Al–Br: 0.42 at 2.31 Å, ELF 0.82
Sc–Br: 0.30 at 2.66 Å, ELF 0.20
Pb–Br: 0.21 at 3.05 Å, ELF 0.20
Li–Br: 0.06 at 2.78 Å, ELF 0.01
Only the outer shell of Al counts in this ELF, which raises it beside that element even where a bond is ionic. A high value there doesn't show covalent bonding.

Range of the smooth density's electrostatic energy at the nuclei, among each element's sites (eV; not core levels: no exchange, correlation or one-centre terms)
Li 0.08, Sc 0.00, Al 0.00, Pb 0.00, Br 0.57

Wall time and hardware
Rough PBE steps, only to start the orbitals (for the charges), in VASP at 600 eV, 26 atoms of F3-1 (P-1), 20 k-points, 120 bands: 336 s on 16 CPU cores (AMD EPYC)
r²SCAN+rVV10, self-consistent (for the charges), in VASP at 600 eV, 26 atoms of F3-1 (P-1), 20 k-points, 120 bands: 654 s on 16 CPU cores (AMD EPYC)
r²SCAN+rVV10, ELF of converged orbitals (for the charges), in VASP at 600 eV, 26 atoms of F3-1 (P-1), 20 k-points, 120 bands: 21 s on 16 CPU cores (AMD EPYC)
Rough PBE steps, only to start the orbitals (for the charges' error bars), in VASP at 500 eV, 26 atoms of F3-1 (P-1), 4 k-points, 120 bands: 66 s on 16 CPU cores (AMD EPYC)
r²SCAN, self-consistent (for the charges' error bars), in VASP at 500 eV, 26 atoms of F3-1 (P-1), 4 k-points, 120 bands: 92 s on 16 CPU cores (AMD EPYC)
HSE06, self-consistent from converged r²SCAN orbitals (for the charges' error bars), in VASP at 500 eV, 26 atoms of F3-1 (P-1), 4 k-points, 120 bands: 766 s on 16 CPU cores (AMD EPYC)
Bader basins in critic2, 26 atoms of F3-1 (P-1), grid 120×120×300: 19.0 s with 16 CPU threads (AMD EPYC)
Hirshfeld charges in critic2, 26 atoms of F3-1 (P-1), grid 120×120×300: 28.8 s with 16 CPU threads (AMD EPYC)
